# The filling of voids for S1: Os5Pd3

Its self-consistent runs, the preliminary ones and those for corrections included. Energies and band edges depend on the cutoff and k-points, and different programs and functionals share no zero
| Program | Functional | Cutoff (eV) | Cell | Å³/atom | k-points | Energy (eV) | Pressure (GPa) | Largest force (eV/Å) |
| --- | --- | --- | --- | --- | --- | --- | --- | --- |
| VASP | r2scan+rvv10 (spin) | 500 | Os10Pd6 | 14.237 | 8 | −664.00829 |  | 0.1948 |
| VASP | r2scan+rvv10 (spin) | 600 | Os10Pd6 | 14.219 | 10 | −664.45078 | 0.060 | 0.0194 |
| VASP | r2scan+rvv10 (spin) | 500 | Os10Pd6H1 | 13.585 | 8 | −667.56102 |  | 0.1840 |
| VASP | r2scan+rvv10 (spin) | 600 | Os10Pd6H1 | 13.581 | 10 | −668.00245 | 0.005 | 0.0237 |
| VASP | r2scan+rvv10 (spin) | 500 | Os10Pd6H1 | 13.585 | 8 | −667.52384 |  | 0.1765 |
| VASP | r2scan+rvv10 (spin) | 600 | Os10Pd6H1 | 13.581 | 10 | −668.00109 | 0.048 | 0.0070 |
| VASP | r2scan+rvv10 (spin) | 600 | Os10Pd6H1 | 13.583 | 10 | −668.00110 | 0.007 | 0.0112 |
| VASP | r2scan+rvv10 (spin) | 500 | Os10Pd6H1 | 13.581 | 8 | −667.54854 |  | 0.3382 |
| VASP | r2scan+rvv10 (spin) | 600 | Os10Pd6H1 | 13.594 | 16 | −667.95217 | 0.041 | 0.0043 |
| VASP | r2scan+rvv10 | 500 | Os10Pd6H1 | 13.594 | 21 | −667.82363 |  | 0.0532 |
| VASP | r2scan+rvv10 (spin) | 500 | Os10Pd6H1 | 13.594 | 21 | −667.82405 |  | 0.0662 |
| VASP | r2scan+rvv10 (spin) | 500 | Os20Pd12H2 | 13.594 | 57 | −1335.63180 |  | 0.0465 |
| VASP | r2scan+rvv10 (spin) | 500 | Os10Pd6H1 | 13.594 | 48 | −667.81438 |  | 0.0434 |
| VASP | r2scan+rvv10 (spin) | 500 | Os10Pd6H1 | 13.594 | 48 | −667.81437 |  | 0.0424 |
| VASP | r2scan+rvv10 (spin) | 500 | Os20Pd12H2 | 13.594 | 21 | −1335.65618 |  | 0.0444 |
| VASP | r2scan+rvv10 (spin) | 500 | Os10Pd6H1 | 13.594 | 42 | −667.82656 |  | 0.0531 |
| VASP | r2scan+rvv10 (spin) | 500 | Os10Pd6H1 | 13.594 | 42 | −667.82690 |  | 0.0488 |
| VASP | r2scan+rvv10 (spin) | 600 | Os10Pd6H1 | 13.594 | 30 | −667.97045 | −0.250 | 0.0353 |
| VASP | r2scan+rvv10 | 600 | Os10Pd6H1 | 13.591 | 16 | −667.94373 | −0.019 | 0.0161 |
| VASP | r2scan+rvv10 | 600 | Os10Pd6H1 | 13.591 | 30 | −667.96828 | −0.139 | 0.0569 |
| VASP | r2scan+rvv10 (spin) | 500 | Pd3H2 | 10.474 | 26 | −70.45431 |  | 0.1232 |
| VASP | r2scan+rvv10 | 600 | Pd3H2 | 10.319 | 31 | −70.49949 | 0.090 | 0.0082 |
| VASP | r2scan+rvv10 (spin) | 500 | Pd3H2 | 10.319 | 93 | −70.48239 |  | 0.0448 |
| VASP | r2scan+rvv10 | 500 | Pd3H2 | 10.319 | 93 | −70.48239 |  | 0.0466 |
| VASP | r2scan+rvv10 | 600 | Pd3H2 | 10.319 | 159 | −70.53196 | −0.300 | 0.0479 |
| VASP | r2scan+rvv10 (spin) | 600 | Os10Pd6H1 | 13.594 | 30 | −667.97032 | −0.044 | 0.0374 |
